# A pull to the peak of the stress for S1: Ta4Se3O19

Its self-consistent runs, the preliminary ones and those for corrections included. Energies and band edges depend on the cutoff and k-points, and different programs and functionals share no zero. A gap that is reported also takes in k-points off these meshes
| Program | Functional | Cutoff (eV) | Cell | Å³/atom | k-points | Energy (eV) | Band edges on its mesh (eV) | Pressure (GPa) | Largest force (eV/Å) |
| --- | --- | --- | --- | --- | --- | --- | --- | --- | --- |
| Our DFT code | r2scan+rvv10 (spin) | 500 | Ta4Se3O19 | 13.686 | 19 | −66994.39429 | 5.1578 7.9304 | −0.617 | 0.1770 |
| Our DFT code | r2scan+rvv10 (spin) | 500 | Ta4Se3O19 | 13.645 | 19 | −66994.39884 | 5.2031 7.9750 | −0.001 | 0.0020 |
| Our DFT code | r2scan+rvv10 (spin) | 500 | Ta4Se3O19 | 13.645 | 61 | −66994.39918 | 5.1992 7.9762 | −0.001 | 0.0027 |
| Our DFT code | r2scan+rvv10 (spin) | 500 | Ta4Se3O19 | 13.704 | 26 | −66994.38623 | 5.1363 7.9346 | −0.336 | 0.0019 |
| Our DFT code | r2scan+rvv10 (spin) | 500 | Ta4Se3O19 | 13.842 | 26 | −66994.37442 | 5.0094 7.8099 | −1.037 | 0.0016 |
| Our DFT code | r2scan+rvv10 (spin) | 500 | Ta4Se3O19 | 13.842 | 26 | −66994.37079 | 5.0224 7.8250 | −1.135 | 0.0022 |
| Our DFT code | r2scan+rvv10 (spin) | 500 | Ta4Se3O19 | 13.703 | 26 | −66994.38017 | 5.1467 7.9453 | −0.369 | 0.0017 |
| Our DFT code | r2scan+rvv10 (spin) | 500 | Ta4Se3O19 | 13.703 | 26 | −66994.37156 | 5.1624 7.9553 | −0.531 | 0.0019 |
| Our DFT code | r2scan+rvv10 (spin) | 500 | Ta4Se3O19 | 13.703 | 26 | −66994.37698 | 5.1298 7.9117 | −0.333 | 0.0014 |
| Our DFT code | r2scan+rvv10 (spin) | 500 | Ta4Se3O19 | 13.715 | 26 | −66994.38633 | 5.1257 7.9240 | −0.383 | 0.0019 |
| Our DFT code | r2scan+rvv10 (spin) | 500 | Ta4Se3O19 | 13.918 | 26 | −66994.20499 | 4.9413 7.7822 | −1.515 | 0.0016 |
| Our DFT code | r2scan+rvv10 (spin) | 500 | Ta4Se3O19 | 13.898 | 26 | −66994.20659 | 4.9576 7.7984 | −1.423 | 0.0020 |
| Our DFT code | r2scan+rvv10 (spin) | 500 | Ta4Se3O19 | 13.892 | 26 | −66994.20668 | 4.9622 7.8034 | −1.397 | 0.0013 |
| Our DFT code | r2scan+rvv10 (spin) | 500 | Ta4Se3O19 | 14.110 | 26 | −66993.75982 | 4.8335 7.7157 | −2.164 | 0.0022 |
| Our DFT code | r2scan+rvv10 (spin) | 500 | Ta4Se3O19 | 14.007 | 26 | −66993.87762 | 4.9486 7.8542 | −1.567 | 0.0071 |
| Our DFT code | r2scan+rvv10 (spin) | 500 | Ta4Se3O19 | 13.927 | 26 | −66993.90902 | 5.0370 7.9309 | −1.355 | 0.0094 |
| Our DFT code | r2scan+rvv10 (spin) | 500 | Ta4Se3O19 | 13.944 | 26 | −66993.91368 | 5.0225 7.9189 | −1.346 | 0.0055 |
| Our DFT code | r2scan+rvv10 (spin) | 500 | Ta4Se3O19 | 13.940 | 26 | −66993.91384 | 5.0257 7.9226 | −1.316 | 0.0125 |
| Our DFT code | r2scan+rvv10 (spin) | 500 | Ta4Se3O19 | 13.805 | 26 | −66994.32111 | 5.0392 7.8595 | −0.901 | 0.0010 |
| Our DFT code | r2scan+rvv10 (spin) | 500 | Ta4Se3O19 | 13.810 | 26 | −66994.32120 | 5.0347 7.8558 | −0.922 | 0.0022 |
| Our DFT code | r2scan+rvv10 (spin) | 500 | Ta4Se3O19 | 13.925 | 26 | −66994.03414 | 4.9870 7.8696 | −1.283 | 0.0104 |
| Our DFT code | r2scan+rvv10 (spin) | 500 | Ta4Se3O19 | 13.877 | 26 | −66994.04503 | 5.0514 7.9370 | −1.060 | 0.0065 |
| Our DFT code | r2scan+rvv10 (spin) | 500 | Ta4Se3O19 | 13.831 | 26 | −66994.05113 | 5.1106 7.9922 | −0.864 | 0.0058 |
| Our DFT code | r2scan+rvv10 (spin) | 500 | Ta4Se3O19 | 13.846 | 26 | −66994.05171 | 5.0922 7.9730 | −0.917 | 0.0099 |
| Our DFT code | r2scan+rvv10 (spin) | 500 | Ta4Se3O19 | 13.844 | 26 | −66994.05187 | 5.0945 7.9761 | −0.897 | 0.0096 |
| Our DFT code | r2scan+rvv10 (spin) | 500 | Ta4Se3O19 | 13.851 | 26 | −66994.26957 | 4.9972 7.8285 | −1.165 | 0.0017 |
| Our DFT code | r2scan+rvv10 (spin) | 500 | Ta4Se3O19 | 13.945 | 26 | −66994.10796 | 4.9251 7.7740 | −1.678 | 0.0048 |
| Our DFT code | r2scan+rvv10 (spin) | 500 | Ta4Se3O19 | 13.934 | 26 | −66994.10890 | 4.9308 7.7843 | −1.617 | 0.0029 |
| Our DFT code | r2scan+rvv10 (spin) | 500 | Ta4Se3O19 | 13.929 | 26 | −66994.10905 | 4.9339 7.7900 | −1.588 | 0.0061 |
